# Powder patterns and thermal motion: CaAlSClO, polymorph S9

DFT here is VASP in r²SCAN+rVV10.

The nominal charges in CaAlSClO are Ca +2, Al +3, S -2, Cl -1 and O -2.

Conventional cell of polymorph S9 at 300 K, from DFT's static cell and the learned potential's expansion by zero-point and thermal motion together
| Space group | a (Å) | b | c | α (°) | β | γ |
| --- | --- | --- | --- | --- | --- | --- |
| P1 | 7.380 | 11.593 | 15.480 | 93.8 | 94.2 | 103.8 |

Its highest X-ray peaks from 2θ = 3.1° to 70°, simulated for a wavelength of 1.5406 Å and lines 0.12° wide, each given by the reflection that adds the most at its top, and how far the learned potential's own cell would shift that
| h k l | d (Å) | 2θ (°) | Peak's height (highest = 100) | Shift in 2θ (°) |
| --- | --- | --- | --- | --- |
| 0 0 1 | 15.380 | 5.74 | 100 | −0.01 |
| 0 3 2 | 3.255 | 27.38 | 28 | 0.02 |
| 0 0 5 | 3.076 | 29.00 | 39 | −0.05 |
| 2 −1 4 | 2.570 | 34.88 | 24 | 0.02 |
| 2 2 −3 | 2.526 | 35.50 | 34 | −0.02 |
| 2 2 2 | 2.482 | 36.16 | 27 | 0.06 |

Mean square displacements in S9 at 300 K, in the learned potential (Å²)
| O | Al | S | Cl | Ca |
| --- | --- | --- | --- | --- |
| 0.0078 | 0.0066 | 0.0111 | 0.0245 | 0.0152 |

Limits and warnings
Texture, absorption, anomalous scattering and diffuse scattering are left out.
For Cl in S9 42% of the rms force isn't harmonic at 600 K, so that element's motion is rough from there.
No separate long-range electric term is added to the phonons, so the splitting of longitudinal from transverse optical modes is missing at Γ and rough near it.
